# Thermal conductivity of the lattice: NaZn2AsSe, polymorph S306

The DFT runs are in VASP (r²SCAN+rVV10).

The nominal charges in NaZn2AsSe are Na +1, Zn +2, As -3 and Se -2.

Thermal conductivity of the lattice of polymorph S306, from three-phonon and isotope scattering in the learned potential (phono3py, relaxation times, with the terms between branches)
| T (K) | Mean over directions (W/(m K)) | Share from coherence between branches |
| --- | --- | --- |
| 100 | 5.95 | 2% |
| 200 | 3.02 | 6% |
| 300 | 2.11 | 10% |
| 600 | 1.21 | 21% |
| 900 | 0.910 | 30% |

At 300 K, in W/(m K)
| Mean | Error bar | Along a | Along b | Along c | Mean with 30 nm grains |
| --- | --- | --- | --- | --- | --- |
| 2.11 | ±0.23 | 2.89 | 2.89 | 0.562 | 1.60 |

Sources of the error bar of S306, added in quadrature
| Source | Arithmetic | Change (W/(m K)) |
| --- | --- | --- |
| Mesh, carried on to an endless one | (2.114 − 2.114)/(∛(507/243) − 1) | 0.000 |
| Range of the constants | 2.131 − 2.114 | 0.017 |
| The potential against DFT, in the particle part | 1.893 × (1.02²/1.05^3.5 − 1) | −0.233 |
| The potential against DFT, in the coherence | 0.221 × (1/√1.05 − 1) | −0.005 |

Diffusivity κ/C and effusivity √(κC) of S306, from the mean conductivity and the harmonic heat capacity
| T (K) | κ (W/(m K)) | C (MJ/(m³ K)) | Diffusivity (mm²/s) | Effusivity (W √s/(m² K)) |
| --- | --- | --- | --- | --- |
| 100 | 5.95 | 1.35 | 4.42 | 2830 |
| 300 | 2.11 | 1.84 | 1.15 | 1970 |
| 600 | 1.21 | 1.90 | 0.637 | 1520 |

The modes of S306 at 300 K, with medians weighted by the heat carried as particles
| Median frequency (THz) | Speed (km/s) | Lifetime (ps) | Mean free path (nm) |
| --- | --- | --- | --- |
| 2.0 | 1.88 | 4.1 | 7.1 |

Anharmonicity of S306
| T (K) | Width ÷ frequency, capped at 100%, mean by heat capacity | Heat capacity in overdamped modes | Anharmonic share of the rms force |
| --- | --- | --- | --- |
| 100 | 0.9% | 0.0% | 17% |
| 300 | 2.7% | 0.0% | 28% |
| 600 | 5.4% | 0.0% | 43% |

The potential's forces over r²SCAN+rVV10's, in a shaken cell of S306
| Part | Ratio | Rms miss |
| --- | --- | --- |
| Harmonic | 1.05 | 5% |
| Anharmonic | 1.02 | 4% |

Limits and warnings
The bar is the mean's alone, and covers the mesh and the range of the third-order constants, and the potential's difference from DFT. It doesn't cover the harmonic supercell's size, four-phonon scattering, the shift of frequencies with temperature or defects, which may matter more.
In S306 43% of the rms force at 600 K isn't harmonic, so its values at that temperature and above are rough.
No separate long-range electric term is added to the phonons, so the splitting of longitudinal from transverse optical modes is missing at Γ and rough near it.
The values are for a perfect crystal, and assume that the phase survives at each temperature.

Wall time and hardware
The test of anharmonicity, the third-order constants and phono3py's three runs, in the learned potential, for S306 (15 atoms in the cell): 261 s on one H100 and 20 CPU cores, both shared with up to five other calculations.
Three self-consistent points with forces in r²SCAN+rVV10 (VASP, without symmetry), for S306 (30 atoms in the cell): 33 min on 16 CPU cores.




Further known sources of error: the mesh of k-points or wave vectors.